# A search for the first reaction for F1-1: KRbV3AgO9

Its self-consistent runs, the preliminary ones and those for corrections included. Energies and band edges depend on the cutoff and k-points, and different programs and functionals share no zero
| Program | Functional | Cutoff (eV) | Cell | Å³/atom | k-points | Energy (eV) | Pressure (GPa) | Largest force (eV/Å) |
| --- | --- | --- | --- | --- | --- | --- | --- | --- |
| VASP | r2scan+rvv10 (spin) | 500 | Rb4V4O12 | 17.173 | 8 | −247.30360 |  | 0.6226 |
| VASP | r2scan+rvv10 | 600 | Rb4V4O12 | 16.701 | 5 | −247.43770 | −0.048 | 0.0117 |
| VASP | r2scan+rvv10 | 600 | Rb4V4O12 | 16.701 | 22 | −247.43784 | −0.063 | 0.0124 |
| VASP | r2scan+rvv10 (spin) | 500 | K2V4Ag2O12 | 14.978 | 9 | −230.82541 |  | 0.5383 |
| VASP | r2scan+rvv10 | 600 | K2V4Ag2O12 | 14.632 | 6 | −231.00874 | −0.023 | 0.0304 |
| VASP | r2scan+rvv10 | 600 | K2V4Ag2O12 | 14.632 | 24 | −231.00837 | −0.032 | 0.0303 |
| VASP | r2scan+rvv10 (spin) | 500 | V2Ag6O8 | 14.434 | 9 | −210.65003 |  | 0.3415 |
| VASP | r2scan+rvv10 | 600 | V2Ag6O8 | 14.088 | 6 | −210.84036 | 0.165 | 0.0288 |
| VASP | r2scan+rvv10 | 600 | V2Ag6O8 | 14.088 | 34 | −210.84067 | 0.189 | 0.0289 |
| VASP | r2scan+rvv10 (spin) | 500 | K4V4O12 | 15.663 | 8 | −216.45927 |  | 0.6091 |
| VASP | r2scan+rvv10 | 600 | K4V4O12 | 15.178 | 6 | −216.59901 | −0.028 | 0.0071 |
| VASP | r2scan+rvv10 | 600 | K4V4O12 | 15.178 | 22 | −216.59818 | −0.029 | 0.0053 |
| VASP | r2scan+rvv10 (spin) | 500 | Rb3V5O14 | 15.825 | 8 | −264.05617 |  | 0.8256 |
| VASP | r2scan+rvv10 | 600 | Rb3V5O14 | 15.190 | 4 | −264.22837 | −0.031 | 0.0129 |
| VASP | r2scan+rvv10 | 600 | Rb3V5O14 | 15.190 | 16 | −264.22981 | −0.004 | 0.0149 |
| VASP | r2scan+rvv10 (spin) | 500 | Ag2Pt1 | 16.486 | 20 | −88.65138 |  | 0.0177 |
| VASP | r2scan+rvv10 | 600 | Ag2Pt1 | 16.136 | 25 | −88.76385 | −0.031 | 0.0078 |
| VASP | r2scan+rvv10 (spin) | 500 | Ag2Pt1 | 16.136 | 68 | −88.71708 |  | 0.0038 |
| VASP | r2scan+rvv10 | 500 | Ag2Pt1 | 16.136 | 68 | −88.71708 |  | 0.0106 |
| VASP | r2scan+rvv10 | 600 | Ag2Pt1 | 16.136 | 290 | −88.75902 | −0.443 | 0.0266 |
| VASP | r2scan+rvv10 (spin) | 500 | Ag1Pt1 | 16.178 | 28 | −69.91892 |  | 0.0000 |
| VASP | r2scan+rvv10 (spin) | 600 | Ag1Pt1 | 15.813 | 66 | −69.99786 | −0.043 | 0.0000 |
| VASP | r2scan+rvv10 (spin) | 600 | Ag1Pt1 | 15.812 | 66 | −69.99786 | −0.033 | 0.0000 |
| VASP | r2scan+rvv10 (spin) | 500 | Ag1Pt1 | 15.813 | 144 | −69.95963 |  | 0.0000 |
| VASP | r2scan+rvv10 | 500 | Ag1Pt1 | 15.813 | 144 | −69.95963 |  | 0.0000 |
| VASP | r2scan+rvv10 | 600 | Ag1Pt1 | 15.813 | 396 | −69.99056 | −0.009 | 0.0000 |
| VASP | r2scan+rvv10 (spin) | 500 | Ag1Pt3O6 | 11.672 | 12 | −212.69016 |  | 0.1811 |
| VASP | r2scan+rvv10 (spin) | 600 | Ag1Pt3O6 | 11.577 | 20 | −212.75935 | 0.119 | 0.0245 |
| VASP | r2scan+rvv10 | 500 | Ag1Pt3O6 | 11.577 | 28 | −212.68455 |  | 0.0754 |
| VASP | r2scan+rvv10 (spin) | 500 | Ag1Pt3O6 | 11.577 | 28 | −212.71033 |  | 0.0461 |
| VASP | r2scan+rvv10 (spin) | 500 | Ag1Pt3O6 | 11.577 | 28 | −212.70975 |  | 0.0472 |
| VASP | r2scan+rvv10 (spin) | 500 | Ag1Pt3O6 | 11.577 | 28 | −212.71033 |  | 0.0484 |
| VASP | r2scan+rvv10 (spin) | 500 | Ag1Pt3O6 | 11.577 | 28 | −212.71034 |  | 0.0456 |
| VASP | r2scan+rvv10 (spin) | 500 | Ag2Pt6O12 | 11.577 | 19 | −425.41734 |  | 0.0432 |
| VASP | r2scan+rvv10 (spin) | 500 | Ag1Pt3O6 | 11.577 | 33 | −212.70907 |  | 0.0448 |
| VASP | r2scan+rvv10 (spin) | 600 | Ag1Pt3O6 | 11.577 | 80 | −212.73803 | 0.154 | 0.0483 |
| VASP | r2scan+rvv10 (spin) | 500 | K3V5O14 | 14.844 | 8 | −240.78614 |  | 0.8259 |
| VASP | r2scan+rvv10 | 600 | K3V5O14 | 14.301 | 6 | −240.95703 | −0.049 | 0.0113 |
| VASP | r2scan+rvv10 | 600 | K3V5O14 | 14.301 | 16 | −240.95821 | −0.033 | 0.0113 |
| VASP | r2scan+rvv10 (spin) | 500 | Pt6O8 | 12.548 | 6 | −360.60448 |  | 0.0000 |
| VASP | r2scan+rvv10 (spin) | 600 | Pt6O8 | 12.405 | 8 | −360.89674 | 0.152 | 0.0000 |
| VASP | r2scan+rvv10 (spin) | 600 | Pt6O8 | 12.405 | 8 | −360.89674 | 0.155 | 0.0000 |
| VASP | r2scan+rvv10 (spin) | 500 | Pt6O8 | 12.405 | 10 | −360.72692 |  | 0.0000 |
| VASP | r2scan+rvv10 | 500 | Pt6O8 | 12.405 | 10 | −360.72693 |  | 0.0000 |
| VASP | r2scan+rvv10 (spin) | 500 | Pt6O8 | 12.405 | 19 | −360.72693 |  | 0.0001 |
| VASP | r2scan+rvv10 (spin) | 500 | Pt6O8 | 12.405 | 18 | −360.72683 |  | 0.0005 |
| VASP | r2scan+rvv10 | 600 | Pt6O8 | 12.405 | 19 | −360.83041 | 0.403 | 0.0000 |
